# Phonons of S4 in DFT: Sr2HSN

Calculated with VASP (r²SCAN+rVV10) and phonopy.

## The displacements

| Run | Atom | Displacement (Å) | Energy above the undisplaced cell (meV) | Restoring force over displacement (eV/Å²) | Electronic steps |
| --- | --- | --- | --- | --- | --- |
| 1 | H 1 | 0.0075 0.0148 0.0112 | 4.82 | 23.380 | 9 |
| 2 | H 1 | −0.0075 −0.0148 0.0112 | 0.81 | 3.189 | 9 |
| 3 | H 1 | 0.0200 0.0000 0.0000 | 0.27 | 1.249 | 9 |
| 4 | N 13 | 0.0075 0.0148 0.0112 | 5.85 | 29.662 | 9 |
| 5 | N 13 | −0.0075 −0.0148 0.0112 | 1.20 | 5.660 | 9 |
| 6 | N 13 | 0.0200 0.0000 0.0000 | 1.00 | 4.865 | 9 |
| 7 | S 25 | 0.0075 0.0148 0.0112 | 1.20 | 4.646 | 9 |
| 8 | S 25 | −0.0075 −0.0148 0.0112 | 0.84 | 5.717 | 9 |
| 9 | S 25 | 0.0200 0.0000 0.0000 | 1.01 | 5.092 | 9 |
| 10 | Sr 37 | 0.0075 0.0148 0.0112 | 1.11 | 5.591 | 9 |
| 11 | Sr 37 | −0.0075 −0.0148 0.0112 | 1.07 | 5.795 | 9 |
| 12 | Sr 37 | 0.0200 0.0000 0.0000 | 1.12 | 5.453 | 9 |
| 13 | Sr 49 | 0.0075 0.0148 0.0112 | 1.32 | 7.262 | 9 |
| 14 | Sr 49 | −0.0075 −0.0148 0.0112 | 1.10 | 5.696 | 9 |
| 15 | Sr 49 | 0.0200 0.0000 0.0000 | 1.32 | 6.170 | 9 |
| 16 | H 1 | −0.0075 −0.0148 −0.0112 | 4.92 | 25.345 | 9 |
| 17 | H 1 | 0.0075 0.0148 −0.0112 | 0.40 | 2.848 | 9 |
| 18 | H 1 | −0.0200 0.0000 0.0000 | 0.23 | 1.251 | 9 |
| 19 | N 13 | −0.0075 −0.0148 −0.0112 | 5.63 | 27.742 | 9 |
| 20 | N 13 | 0.0075 0.0148 −0.0112 | 1.14 | 6.042 | 9 |
| 21 | N 13 | −0.0200 0.0000 0.0000 | 0.95 | 4.888 | 9 |
| 22 | S 25 | −0.0075 −0.0148 −0.0112 | 0.65 | 4.596 | 9 |
| 23 | S 25 | 0.0075 0.0148 −0.0112 | 1.44 | 5.680 | 9 |
| 24 | S 25 | −0.0200 0.0000 0.0000 | 1.03 | 5.091 | 9 |
| 25 | Sr 37 | −0.0075 −0.0148 −0.0112 | 1.12 | 5.571 | 9 |
| 26 | Sr 37 | 0.0075 0.0148 −0.0112 | 1.25 | 5.812 | 9 |
| 27 | Sr 37 | −0.0200 0.0000 0.0000 | 1.06 | 5.441 | 9 |
| 28 | Sr 49 | −0.0075 −0.0148 −0.0112 | 1.58 | 7.210 | 9 |
| 29 | Sr 49 | 0.0075 0.0148 −0.0112 | 1.20 | 5.790 | 10 |
| 30 | Sr 49 | −0.0200 0.0000 0.0000 | 1.15 | 6.165 | 9 |

## The run that the report quotes

```
DAV:   3    -0.801641023258E+03   -0.62463E-02   -0.40725E-01   592   0.145E+00    0.693E+00
DAV:   4    -0.801623565837E+03    0.17457E-01   -0.91520E-02   640   0.877E-01    0.380E+00
DAV:   5    -0.801625169724E+03   -0.16039E-02   -0.11227E-02   648   0.277E-01    0.227E+00
DAV:   6    -0.801624846334E+03    0.32339E-03   -0.25706E-03   736   0.153E-01    0.221E-01
DAV:   7    -0.801624823248E+03    0.23086E-04   -0.41152E-04   672   0.544E-02    0.200E-01
DAV:   8    -0.801624832914E+03   -0.96663E-05   -0.32946E-05   576   0.154E-02    0.168E-01
DAV:   9    -0.801624834210E+03   -0.12957E-05   -0.60037E-06   472   0.790E-03
   1 F= -.80162483E+03 E0= -.80162483E+03  d E =-.108646E-32
```

```
  FREE ENERGIE OF THE ION-ELECTRON SYSTEM (eV)
  ---------------------------------------------------
  free  energy   TOTEN  =      -801.62483421 eV

  energy  without entropy=     -801.62483421  energy(sigma->0) =     -801.62483421
 POSITION                                       TOTAL-FORCE (eV/Angst)
 -----------------------------------------------------------------------------------
      0.00000     -6.50878      6.91284        -0.000923      0.005337     -0.010621
      8.02914     -6.50878      6.91284        -0.001140      0.004225     -0.011669
      4.01457     -6.50878      6.91284        -0.001067      0.003881     -0.011407
      4.01457      1.47703      6.91284         0.000516      0.257374      0.540731
     12.04371      1.47703      6.91284        -0.000446      0.004260     -0.012017
      8.02914      1.47703      6.91284        -0.002352      0.004228     -0.012261
     10.03643     -1.47703      9.91974         0.001355     -0.003923     -0.011714
      6.02186     -1.47703      9.91974         0.001305     -0.004644     -0.011691
      2.00729     -1.47703      9.91974         0.000592     -0.004311     -0.012636
     10.03643     -1.47703      3.90593         0.000956     -0.004132     -0.011397
      6.02186     -1.47703      3.90593         0.001605     -0.004884     -0.011621
      2.00729     -1.47703      3.90593         0.000565     -0.005772     -0.011839
      4.02202      1.07419      5.97634        -0.032694     -0.310747     -0.627575
     12.04371      1.05937      5.96517         0.002189     -0.000954     -0.002765
      8.02914      1.05937      5.96517         0.005323     -0.001447     -0.004182
      0.00000     -6.92645      5.96517        -0.001654      0.001586      0.000022
      8.02914     -6.92645      5.96517        -0.001146      0.004062     -0.001245
      4.01457     -6.92645      5.96517        -0.001455      0.004040     -0.001148
     10.03643     -1.05937      8.97208         0.001548     -0.003417     -0.002461
      6.02186     -1.05937      8.97208         0.001265     -0.004256     -0.002353
      2.00729     -1.05937      8.97208         0.001719     -0.002693     -0.007476
     10.03643     -1.05937      2.95826         0.001605     -0.002101     -0.001238
      6.02186     -1.05937      2.95826        -0.003522      0.001051      0.001524
      2.00729     -1.05937      2.95826         0.006306      0.003170      0.003795
      2.00729      2.82330      2.91467         0.002273     -0.023835      0.001590
     10.03643      2.82330      2.91467         0.000799     -0.019553      0.000751
      6.02186      2.82330      2.91467        -0.000723     -0.022008     -0.002300
      2.00729      2.82330      8.92849        -0.001448     -0.019514      0.004086
     10.03643      2.82330      8.92849         0.001012     -0.018868      0.002051
      6.02186      2.82330      8.92849         0.003917     -0.015561      0.010282
      4.01457      5.16251      5.92158        -0.001928      0.028645      0.000899
     12.04371      5.16251      5.92158        -0.001785      0.021490      0.001803
      8.02914      5.16251      5.92158         0.003800      0.025566      0.001540
     -0.00000     -2.82330      5.92158         0.001853      0.022320      0.002637
      8.02914     -2.82330      5.92158         0.000027      0.018907      0.001573
      4.01457     -2.82330      5.92158        -0.001763      0.029355      0.000176
     -0.00000     -2.94279      8.94685        -0.001603     -0.002197      0.007527
      8.02914     -2.94279      8.94685        -0.001719     -0.001033      0.005050
      4.01457     -2.94279      8.94685        -0.000612     -0.002539      0.007606
     -0.00000     -2.94279      2.93303        -0.001425     -0.005779      0.001226
      8.02914     -2.94279      2.93303         0.000196     -0.003638      0.003810
      4.01457     -2.94279      2.93303        -0.002656     -0.007488      0.001065
      2.00729      2.94279      5.93994         0.009011      0.009518      0.009370
     10.03643      2.94279      5.93994        -0.000784      0.002720      0.004719
      6.02186      2.94279      5.93994        -0.000570      0.005311      0.011527
     -2.00729     -5.04303      5.93994         0.000346      0.001906      0.002626
      6.02186     -5.04303      5.93994         0.002663      0.000336      0.004042
      2.00729     -5.04303      5.93994         0.000562      0.000262      0.002049
      4.01457      0.69818      3.54316         0.001014      0.021133      0.062299
     12.04371      0.69818      3.54316        -0.007741      0.005327      0.006367
      8.02914      0.69818      3.54316        -0.002684      0.006149      0.009647
      4.01457      0.69818      9.55697        -0.001261      0.008072      0.002742
     12.04371      0.69818      9.55697        -0.004506      0.005398      0.008699
      8.02914      0.69818      9.55697        -0.005588      0.005975      0.006537
     10.03643     -0.69818      6.55006         0.002243     -0.004289      0.007909
      6.02186     -0.69818      6.55006         0.007029      0.004995      0.013018
      2.00729     -0.69818      6.55006         0.009385      0.002811      0.013523
     10.03643     -0.69818      0.53625         0.005192     -0.006577      0.006918
      6.02186     -0.69818      0.53625         0.004708     -0.005994      0.005141
      2.00729     -0.69818      0.53625         0.002314     -0.007259      0.004740
 -----------------------------------------------------------------------------------
    total drift:                                0.000355      0.000302     -0.001651
```

## Frequencies at the wave vectors that the supercell holds, in THz

(0.333, 0.000, −0.333): 1.90 2.35 2.49 2.76 2.92 3.63 3.70 3.91 4.17 4.33 4.43 4.64 5.69 5.73 6.37 6.45 6.68 6.87 7.92 8.40 9.00 9.31 9.90 10.02 17.92 18.13 18.99 19.07 97.45 97.47

(0.000, 0.500, 0.500): 2.17 2.17 2.44 2.44 2.96 2.96 3.01 3.01 4.11 4.11 4.68 4.68 5.66 5.66 5.96 5.96 7.19 7.19 7.30 7.30 9.31 9.31 11.99 11.99 17.37 17.37 18.76 18.76 97.49 97.49

(0.333, 0.500, 0.167): 2.46 2.46 2.82 2.82 3.38 3.38 3.64 3.64 4.36 4.36 4.97 4.97 5.70 5.70 6.50 6.50 6.78 6.78 7.91 7.91 9.00 9.00 11.17 11.17 18.07 18.07 18.68 18.68 97.48 97.48

Further known sources of error: the mesh of k-points or wave vectors.
